# A search for the first reaction for S10: Rb9Ca5Sn4H27

Its self-consistent runs, the preliminary ones and those for corrections included. Energies and band edges depend on the cutoff and k-points, and different programs and functionals share no zero
| Program | Functional | Cutoff (eV) | Cell | Å³/atom | k-points | Energy (eV) | Pressure (GPa) | Largest force (eV/Å) |
| --- | --- | --- | --- | --- | --- | --- | --- | --- |
| VASP | r2scan+rvv10 (spin) | 500 | H2 | 11.780 | 30 | −6.81535 |  | 0.0908 |
| VASP | r2scan+rvv10 | 600 | H2 | 12.342 | 18 | −6.82594 | −0.005 | 0.0026 |
| VASP | r2scan+rvv10 | 600 | H2 | 92.853 | 18 | −6.81724 | 0.263 | 0.1970 |
| VASP | r2scan+rvv10 | 600 | H2 | 10.020 | 6 | −6.82759 | 0.105 | 0.0569 |
| VASP | r2scan+rvv10 | 600 | H2 | 15.795 | 22 | −6.82385 | 0.030 | 0.0083 |
| VASP | r2scan+rvv10 | 600 | H2 | 11.696 | 18 | −6.82570 | −0.004 | 0.0037 |
| VASP | r2scan+rvv10 (spin) | 500 | Ca4H8 | 11.866 | 12 | −82.35192 |  | 0.0374 |
| VASP | r2scan+rvv10 | 600 | Ca4H8 | 11.652 | 10 | −82.40991 | 0.017 | 0.0058 |
| VASP | r2scan+rvv10 | 600 | Ca4H8 | 11.652 | 36 | −82.40979 | −0.109 | 0.0057 |
| VASP | r2scan+rvv10 (spin) | 500 | Rb1H1 | 27.110 | 10 | −19.82730 |  | 0.0000 |
| VASP | r2scan+rvv10 | 600 | Rb1H1 | 26.405 | 8 | −19.82993 | 0.004 | 0.0000 |
| VASP | r2scan+rvv10 | 600 | Rb1H1 | 26.405 | 20 | −19.83082 | −0.021 | 0.0000 |
| VASP | r2scan+rvv10 (spin) | 500 | Rb2Sn2H2 | 30.813 | 11 | −88.75817 |  | 0.1620 |
| VASP | r2scan+rvv10 | 600 | Rb2Sn2H2 | 29.780 | 11 | −88.78996 | 0.002 | 0.0049 |
| VASP | r2scan+rvv10 | 600 | Rb2Sn2H2 | 29.780 | 40 | −88.83087 | −0.031 | 0.0279 |
| VASP | r2scan+rvv10 (spin) | 500 | H4 | 13.946 | 24 | −13.63070 |  | 0.0919 |
| VASP | r2scan+rvv10 | 600 | H4 | 11.518 | 16 | −13.65658 | 0.007 | 0.0061 |
| VASP | r2scan+rvv10 | 600 | H4 | 12.527 | 18 | −13.65718 | −0.003 | 0.0024 |
| VASP | r2scan+rvv10 | 600 | H4 | 12.527 | 80 | −13.65719 | −0.222 | 0.0023 |
| VASP | r2scan+rvv10 (spin) | 500 | Ca4H8 | 11.753 | 12 | −82.35565 |  | 0.0191 |
| VASP | r2scan+rvv10 | 600 | Ca4H8 | 11.653 | 10 | −82.40996 | −0.007 | 0.0045 |
| VASP | r2scan+rvv10 | 600 | Ca4H8 | 11.653 | 36 | −82.40974 | −0.120 | 0.0043 |
| VASP | r2scan+rvv10 | 600 | C1O2 | 650.000 | 1 | −25.19198 | −0.000 | 0.0070 |
| VASP | r2scan+rvv10 | 600 | C1O2 | 650.000 | 1 | −25.19197 | −0.000 | 0.0072 |
| VASP | r2scan+rvv10 (spin) | 500 | C4O8 | 17.268 | 4 | −101.83379 |  | 0.3835 |
| VASP | r2scan+rvv10 | 600 | C4O8 | 13.412 | 4 | −102.13509 | −0.075 | 0.0238 |
| VASP | r2scan+rvv10 | 600 | C4O8 | 13.446 | 4 | −102.13466 | −0.008 | 0.0006 |
| VASP | r2scan+rvv10 | 600 | C4O8 | 13.446 | 15 | −102.13500 | −0.185 | 0.0004 |
| VASP | r2scan+rvv10 (spin) | 500 | C4O8 | 14.733 | 6 | −102.00402 |  | 0.3249 |
| VASP | r2scan+rvv10 | 600 | C4O8 | 13.441 | 4 | −102.13432 | −0.038 | 0.0099 |
| VASP | r2scan+rvv10 | 600 | C4O8 | 13.441 | 15 | −102.13514 | −0.208 | 0.0097 |
| VASP | r2scan+rvv10 (spin) | 500 | C2O4 | 14.759 | 18 | −50.96311 |  | 0.3321 |
| VASP | r2scan+rvv10 | 600 | C2O4 | 13.429 | 15 | −51.01568 | −0.078 | 0.0307 |
| VASP | r2scan+rvv10 | 600 | C2O4 | 13.429 | 60 | −51.01582 | −0.232 | 0.0301 |
| VASP | r2scan+rvv10 (spin) | 500 | H4C1 | 12.185 | 10 | −24.72816 |  | 0.0042 |
| VASP | r2scan+rvv10 | 600 | H4C1 | 9.029 | 8 | −24.77863 | 0.010 | 0.0042 |
| VASP | r2scan+rvv10 | 600 | H4C1 | 8.974 | 8 | −24.77878 | −0.002 | 0.0001 |
| VASP | r2scan+rvv10 | 600 | H4C1 | 8.974 | 29 | −24.77927 | −0.202 | 0.0008 |
| VASP | r2scan+rvv10 (spin) | 500 | Ca1O1 | 13.799 | 16 | −24.02246 |  | 0.0000 |
| VASP | r2scan+rvv10 | 600 | Ca1O1 | 13.624 | 10 | −24.03012 | 0.025 | 0.0000 |
| VASP | r2scan+rvv10 | 600 | Ca1O1 | 13.624 | 35 | −24.03063 | 0.027 | 0.0000 |
| VASP | r2scan+rvv10 (spin) | 500 | Rb16Sn16 | 42.200 | 3 | −654.99386 |  | 0.0472 |
| VASP | r2scan+rvv10 | 600 | Rb16Sn16 | 41.201 | 3 | −654.89719 | −0.029 | 0.0085 |
| VASP | r2scan+rvv10 | 600 | Rb16Sn16 | 41.201 | 5 | −655.07692 | −0.013 | 0.0304 |
| VASP | r2scan+rvv10 | 600 | C1H4 | 390.000 | 1 | −24.65855 | −0.006 | 0.0013 |
| VASP | r2scan+rvv10 | 600 | C1H4 | 390.000 | 1 | −24.65856 | −0.006 | 0.0012 |
